# The study of a defect in HSE06 for F1-1: K16CaPb11Br32O4

Its self-consistent runs, the preliminary ones and those for corrections included. Energies and band edges depend on the program, functional, cutoff and k-points. A gap that is reported also takes in k-points off these meshes. Identical rows are listed once. VASP's pressures are less well converged than its energies
| Program | Functional | Cutoff (eV) | Cell | Å³/atom | k-points | Energy (eV) | Band edges on its mesh (eV) | Pressure (GPa) | Largest force (eV/Å) |
| --- | --- | --- | --- | --- | --- | --- | --- | --- | --- |
| Our DFT code | r2scan+rvv10 | 500 | K16Ca1Pb11O4Br32 | 32.108 | 6 | −249274.17803 | 2.8985 6.6004 | −0.064 | 0.0623 |
| Our DFT code | r2scan+rvv10 | 500 | K16Ca1Pb11O4Br32 | 32.051 | 6 | −249274.18086 | 2.9261 6.6212 | 0.000 | 0.0096 |
| Our DFT code | r2scan+rvv10 | 500 | K16Ca1Pb11O4Br32 | 32.051 | 14 | −249274.18110 | 2.9388 6.6137 | −0.000 | 0.0096 |
| Our DFT code | r2scan (the frozen core as stored) | 500 | K16Ca1Pb11O4Br32 | 32.051 | 6 | −249368.75625 | 2.9377 6.6744 | 0.689 | 0.0267 |
| Our DFT code | r2scan (the frozen core as stored) | 500 | K16Ca1Pb11O4Br32 | 32.051 | 14 | −249368.75648 | 2.9502 6.6676 | 0.688 | 0.0267 |
| Our DFT code | r2scan (the frozen core as stored) | 500 | K16Ca1Pb11O4Br32 | 32.051 | 14 | −249368.75648 | 2.9502 6.6676 |  |  |
| Our DFT code | hse06 (the frozen core as stored) | 500 | K16Ca1Pb11O4Br32 | 32.051 | 3 | −248920.43402 | 2.6038 6.8438 |  |  |
| Our DFT code | r2scan (the frozen core as stored) | 500 | K16Ca1Pb11O4Br32 | 32.051 | 10 | −249368.75648 | 2.9289 6.6546 | 0.688 | 0.0267 |
| VASP | r2scan | 420 | K16Ca1Pb11O4Br32 | 32.051 | 10 | −1272.34900 |  | 0.767 | 0.0970 |
| VASP | r2scan+rvv10 | 420 | K16Ca1Pb11O4Br32 | 32.051 | 10 | −1256.11157 |  | 0.155 | 0.1115 |
| Our DFT code | r2scan | 500 | K16Ca1Pb11O4Br32 | 32.051 | 6 | −249368.81381 | 2.9418 6.6786 | 0.697 | 0.0257 |
| Our DFT code | r2scan | 500 | K16Ca1Pb11O4Br32 | 32.051 | 14 | −249368.81404 | 2.9543 6.6717 | 0.697 | 0.0257 |
| Our DFT code | r2scan | 500 | K16Ca1Pb11O4Br32 | 32.051 | 6 | −249368.81381 | 2.9418 6.6786 |  |  |

Its other runs
| Program | Run | Functional | Cutoff or basis | Atoms | k-mesh | Charge | Energy (eV) | Levels round the gap (eV) |
| --- | --- | --- | --- | --- | --- | --- | --- | --- |
| VASP | supercell | pbesol | 300 eV | 64 | one point |  | −232.93348 | −0.676 −0.590 2.684 2.719 |
| VASP | supercell | pbesol | 300 eV | 64 | one point | +3 | −233.97546 | −0.695 −0.665 −0.155 2.448 |
| VASP | supercell | pbesol | 300 eV | 64 | one point | +3 | −233.89137 | −0.652 −0.524 −0.204 2.458 |
| VASP | supercell | pbesol | 300 eV | 64 | one point | +3 | −234.24135 | −0.658 −0.613 −0.212 2.556 |
| VASP | supercell | pbesol | 300 eV | 64 | one point | +3 | −234.13958 | −0.604 −0.574 2.593 2.745; −0.749 −0.681 −0.442 −0.413 |
| VASP | supercell | pbesol | 300 eV | 64 | one point | +1 | −235.11508 | −0.580 −0.520 2.684 2.775 |
| VASP | supercell | pbesol | 300 eV | 64 | one point | +1 | −235.12070 | −0.579 −0.524 2.671 2.771 |
| VASP | supercell | pbesol | 300 eV | 64 | one point | +1 | −235.11398 | −0.581 −0.520 2.682 2.775 |
| VASP | supercell | pbesol | 300 eV | 64 | one point | +1 | −235.10882 | −0.588 −0.515 2.683 2.779 |
| VASP | supercell | pbesol | 300 eV | 64 | one point | +1 | −235.11248 | −0.579 −0.510 2.687 2.773 |
| VASP | supercell | pbesol | 300 eV | 64 | one point | -1 | −231.31022 | −0.530 1.206 2.515 2.671 |
| VASP | supercell | pbesol | 300 eV | 64 | one point | -1 | −230.84905 | −0.375 1.692 2.629 2.726 |
| VASP | supercell | pbesol | 300 eV | 64 | one point | -1 | −231.32247 | −0.534 1.190 2.499 2.678 |
| VASP | supercell | pbesol | 300 eV | 64 | one point | -1 | −231.17169 | −0.528 1.135 2.506 2.640 |
| VASP | supercell | pbesol | 300 eV | 64 | one point | -1 | −230.56488 | −0.475 1.577 2.583 2.743 |
| VASP | supercell | pbesol | 300 eV | 64 | one point | -3 | −227.20014 | 1.021 1.333 2.564 2.683 |
| VASP | supercell | pbesol | 300 eV | 64 | one point | -3 | −226.69359 | 1.298 1.699 2.498 2.731 |
| VASP | supercell | pbesol | 300 eV | 64 | one point | -3 | −226.96670 | 1.059 1.946 2.560 2.779 |
| VASP | supercell | pbesol | 300 eV | 64 | one point | -3 | −227.23702 | 1.424 1.502 2.576 2.689 |
| VASP | supercell | pbesol | 300 eV | 64 | one point | -3 | −227.20405 | 1.006 1.315 2.555 2.685 |
| VASP | supercell | pbesol | 300 eV | 64 | one point | +1 | −235.07713 | −0.639 −0.525 2.613 2.716 |
| VASP | supercell | pbesol | 300 eV | 64 | one point | -2 | −229.10953 | 0.946 1.912 2.467 2.748; −0.523 1.055 2.237 2.594 |
| VASP | supercell | pbesol | 300 eV | 64 | one point | -2 | −229.11687 | 0.973 1.928 2.492 2.753; −0.513 1.083 2.256 2.613 |
| VASP | supercell | pbesol | 300 eV | 64 | one point | -2 | −229.10963 | 0.904 1.939 2.462 2.749; −0.527 1.017 2.242 2.597 |
| VASP | supercell | pbesol | 300 eV | 64 | one point |  | −232.73660 | −0.480 1.662 2.753 2.797; −0.565 −0.473 2.173 2.776 |
| VASP | supercell | pbesol | 300 eV | 64 | one point |  | −232.81629 | −0.580 1.393 2.615 2.694; −0.621 −0.577 1.905 2.645 |
| VASP | supercell | pbesol | 300 eV | 64 | one point |  | −232.73248 | −0.478 1.688 2.753 2.796; −0.558 −0.470 2.196 2.779 |
| VASP | supercell | pbesol | 300 eV | 64 | one point | +2 | −234.63202 | −0.631 −0.535 2.651 2.717; −0.680 −0.613 −0.368 2.662 |
| VASP | supercell | pbesol | 300 eV | 64 | one point | +2 | −234.63368 | −0.595 −0.552 2.693 2.737; −0.694 −0.546 −0.432 2.700 |
| VASP | supercell | pbesol | 300 eV | 64 | one point | +2 | −234.63014 | −0.630 −0.522 2.647 2.712; −0.684 −0.612 −0.351 2.658 |
| VASP | supercell | r2scan+rvv10 | 420 eV | 64 | one point |  | −1256.07834 | −0.600 −0.508 3.232 3.267 |
| VASP | supercell | r2scan+rvv10 | 420 eV | 64 | one point | +3 | −1304.97519 | −0.551 −0.482 −0.001 3.091 |
| VASP | supercell | r2scan+rvv10 | 420 eV | 64 | one point | +1 | −1305.60279 | −0.479 −0.401 3.219 3.305 |
| VASP | supercell | r2scan+rvv10 | 420 eV | 64 | one point | -1 | −1300.94976 | −0.440 1.510 3.013 3.260 |
| VASP | supercell | r2scan+rvv10 | 420 eV | 64 | one point | -3 | −1295.82135 | 1.349 2.302 3.129 3.344 |
| VASP | supercell | r2scan+rvv10 | 420 eV | 64 | one point | -2 | −1298.38156 | 1.155 2.103 2.930 3.320; −0.388 1.309 2.780 3.155 |
| VASP | supercell | r2scan+rvv10 | 420 eV | 64 | one point |  | −1302.92774 | −0.462 1.535 3.174 3.250; −0.536 −0.460 2.499 3.216 |
| VASP | supercell | pbesol | 300 eV | 64 | one point |  | −232.94771 | −0.723 −0.652 2.571 2.685 |
| VASP | supercell | hse06 | 420 eV | 64 | one point | +1 | −263.52813 | −0.804 −0.726 3.431 3.514 |
| VASP | supercell | hse06 | 420 eV | 64 | one point |  | −261.03785 | −0.933 −0.846 3.446 3.476 |
| VASP | supercell | hse06 | 420 eV | 64 | one point |  | −260.68165 | −0.802 1.417 3.377 3.466; −0.860 −0.798 2.681 3.430 |
| VASP | supercell | hse06 | 420 eV | 64 | one point | -1 | −258.72298 | −0.759 1.357 3.213 3.475 |
| VASP | supercell | hse06 | 420 eV | 64 | one point | -2 | −256.03823 | 1.006 2.033 3.110 3.523; −0.698 1.191 2.949 3.361 |
| VASP | supercell | hse06 | 420 eV | 64 | one point | -3 | −253.51716 | 1.212 2.179 3.316 3.548 |
